# Searches of neighbouring compositions: Ca3Cr2Ga2O3F18

DFT here is VASP in r²SCAN+rVV10. “The potential” is a learned interatomic potential.

The lowest states of the two searches for Ca3Cr2Ga2OF18, in the potential:
group  atoms  Å³/atom  meV/atom
P1        52    12.74       0.0
P1        52    12.74       0.4
P1        52    12.96       0.7
P1        52    13.27       1.0
P1        52    12.53       3.9
P21       52    13.75       3.9
P1        26    13.17       9.8
P1        26    13.06      10.6
P1        26    12.90      11.4
P1        26    12.57      12.7
P1        52    13.25      13.5
P1        26    12.99      13.8

The lowest of them:
P1; a 7.121, b 7.157, c 13.228, α 81.2, β 87.9, γ 84.2
Ca 0.283 0.820 0.977
Ca 0.541 0.661 0.747
Ca 0.880 0.538 0.005
Ca 0.783 0.820 0.477
Ca 0.040 0.661 0.247
Ca 0.380 0.538 0.505
Cr 0.544 0.167 0.730
Cr 0.034 0.182 0.752
Cr 0.043 0.167 0.230
Cr 0.534 0.182 0.252
Ga 0.036 0.685 0.741
Ga 0.461 0.335 0.982
Ga 0.535 0.686 0.241
Ga 0.961 0.334 0.482
O 0.619 0.073 0.637
O 0.118 0.073 0.137
F 0.534 0.599 0.946
F 0.772 0.174 0.791
F 0.953 0.327 0.627
F 0.507 0.950 0.817
F 0.221 0.287 0.489
F 0.027 0.954 0.698
F 0.205 0.619 0.642
F 0.515 0.767 0.568
F 0.830 0.694 0.658
F 0.244 0.714 0.818
F 0.858 0.713 0.846
F 0.217 0.458 0.981
F 0.550 0.409 0.659
F 0.406 0.088 0.999
F 0.032 0.420 0.800
F 0.104 0.054 0.878
F 0.464 0.341 0.836
F 0.290 0.192 0.701
F 0.033 0.598 0.446
F 0.272 0.173 0.291
F 0.452 0.327 0.127
F 0.006 0.950 0.316
F 0.721 0.287 0.989
F 0.329 0.694 0.158
F 0.705 0.619 0.142
F 0.015 0.768 0.068
F 0.530 0.420 0.300
F 0.527 0.954 0.198
F 0.358 0.714 0.347
F 0.716 0.457 0.481
F 0.050 0.409 0.159
F 0.907 0.087 0.498
F 0.743 0.713 0.318
F 0.604 0.054 0.378
F 0.963 0.341 0.336
F 0.789 0.192 0.201
Ca has 7 or 8 F at 2.24–2.74 Å (uncounted ones from 2.71); Cr has 5 or 6 O/F at 1.54–1.92 Å, not counting any longer bonds; Ga has 6 F at 1.83–1.99 Å.

The lowest states of the two searches for Ca3Cr2Ga2O2F18, in the potential:
group  atoms  Å³/atom  meV/atom
P1        54    12.98       0.0
P1        54    12.72       2.0
P1        54    12.77       2.8
P1        54    12.76      13.0
P1        54    12.67      13.6
P1        54    12.81      14.2
P1        54    12.70      22.9
Pc        54    12.75      23.7
P1        54    13.28      24.5
P1        54    12.88      24.6
P1        54    12.62      26.8
P1        54    12.67      27.4

The lowest of them:
P1; a 7.338, b 7.459, c 13.050, α 79.7, β 89.3, γ 86.1
Ca 0.439 0.624 0.525
Ca 0.007 0.590 0.966
Ca 0.272 0.831 0.773
Ca 0.707 0.589 0.270
Ca 0.970 0.480 0.514
Ca 0.751 0.799 0.732
Cr 0.273 0.317 0.770
Cr 0.758 0.079 0.252
Cr 0.505 0.184 0.012
Cr 0.227 0.585 0.246
Ga 0.503 0.689 0.009
Ga 0.021 0.953 0.494
Ga 0.252 0.087 0.252
Ga 0.769 0.305 0.780
O 0.940 0.929 0.022
O 0.464 0.254 0.503
O 0.026 0.063 0.010
O 0.544 0.106 0.511
F 0.288 0.328 0.270
F 0.204 0.851 0.228
F 0.516 0.395 0.759
F 0.984 0.821 0.832
F 0.739 0.106 0.721
F 0.815 0.502 0.847
F 0.207 0.037 0.395
F 0.078 0.563 0.135
F 0.702 0.582 0.444
F 0.680 0.199 0.115
F 0.019 0.544 0.333
F 0.504 0.013 0.281
F 0.157 0.923 0.613
F 0.326 0.186 0.908
F 0.848 0.814 0.570
F 0.697 0.184 0.912
F 0.144 0.722 0.477
F 0.468 0.445 0.988
F 0.950 0.190 0.503
F 0.528 0.925 0.040
F 0.399 0.595 0.352
F 0.311 0.170 0.111
F 0.028 0.240 0.788
F 0.488 0.751 0.660
F 0.442 0.615 0.155
F 0.003 0.152 0.219
F 0.737 0.617 0.051
F 0.853 0.956 0.382
F 0.554 0.775 0.868
F 0.802 0.469 0.657
F 0.263 0.748 0.968
F 0.228 0.445 0.630
F 0.198 0.529 0.826
F 0.355 0.108 0.724
F 0.796 0.857 0.207
F 0.705 0.295 0.301
Ca has 5 to 7 O/F at 2.16–2.77 Å (uncounted ones from 2.80); Cr has 6 F at 1.83–1.97 Å; Ga has 6 F at 1.82–1.95 Å; O–O contacts of 1.20 Å.

The lowest states of the two searches for Ca3Cr2Ga2F18, in the potential:
group  atoms  Å³/atom  meV/atom
P1        50    13.80       0.0
P1        50    13.79       0.2
P-1       50    13.64       0.5
P1        50    13.65       0.7
P1        50    13.66       0.9
P1        50    13.66       0.9
P1        50    13.67       1.1
P1        50    13.66       1.1
P1        50    13.77       1.3
P1        50    13.78       1.4
P1        50    13.78       1.5
P1        50    13.77       1.5

The lowest of them:
P1; a 5.493, b 7.491, c 18.267, α 78.2, β 82.5, γ 70.0
Ca 0.674 0.697 0.212
Ca 0.327 0.907 0.467
Ca 0.038 0.589 0.750
Ca 0.612 0.227 0.188
Ca 0.389 0.380 0.492
Ca 0.100 0.060 0.774
Cr 0.429 0.664 0.900
Cr 0.713 0.984 0.620
Cr 0.713 0.483 0.621
Cr 0.283 0.121 0.062
Ga 0.277 0.626 0.063
Ga 0.001 0.303 0.340
Ga 0.435 0.168 0.899
Ga 0.002 0.803 0.340
F 0.482 0.560 0.145
F 0.275 0.259 0.270
F 0.486 0.046 0.542
F 0.233 0.727 0.815
F 0.575 0.616 0.995
F 0.212 0.892 0.059
F 0.046 0.030 0.362
F 0.993 0.936 0.549
F 0.942 0.922 0.698
F 0.339 0.944 0.890
F 0.986 0.633 0.123
F 0.771 0.364 0.264
F 0.228 0.242 0.417
F 0.433 0.033 0.691
F 0.133 0.669 0.971
F 0.728 0.345 0.411
F 0.673 0.256 0.597
F 0.727 0.656 0.839
F 0.486 0.999 0.146
F 0.309 0.757 0.283
F 0.527 0.609 0.534
F 0.225 0.287 0.819
F 0.580 0.047 0.992
F 0.372 0.344 0.073
F 0.956 0.575 0.318
F 0.031 0.436 0.565
F 0.895 0.360 0.710
F 0.501 0.397 0.903
F 0.979 0.204 0.120
F 0.817 0.926 0.253
F 0.190 0.677 0.425
F 0.396 0.528 0.677
F 0.136 0.239 0.967
F 0.693 0.852 0.396
F 0.753 0.712 0.645
F 0.733 0.082 0.843
Ca has 7 F at 2.19–2.47 Å; Cr has 6 F at 1.84–1.95 Å; Ga has 6 F at 1.80–1.97 Å.
